# More states and competing phases in DFT: Sr3Sn2Mo7O28

DFT here is VASP in r²SCAN+rVV10.

S3, as DFT relaxed it:
P1; a 7.368, b 7.407, c 9.846, α 73.0, β 84.0, γ 82.1
Sr 0.071 0.149 0.173
Sr 0.277 0.628 0.893
Sr 0.816 0.351 0.815
Sn 0.529 0.659 0.231
Sn 0.659 0.724 0.509
Mo 0.155 0.709 0.528
Mo 0.133 0.219 0.486
Mo 0.539 0.172 0.200
Mo 0.705 0.809 0.854
Mo 0.300 0.209 0.792
Mo 0.644 0.210 0.511
Mo 0.030 0.679 0.208
O 0.484 0.311 0.824
O 0.913 0.674 0.581
O 0.697 0.412 0.560
O 0.588 0.702 0.724
O 0.404 0.214 0.580
O 0.634 0.014 0.404
O 0.993 0.882 0.071
O 0.125 0.471 0.422
O 0.380 0.331 0.094
O 0.603 0.660 0.021
O 0.424 0.688 0.432
O 0.923 0.685 0.851
O 0.581 0.364 0.312
O 0.487 0.954 0.172
O 0.374 0.964 0.851
O 0.081 0.201 0.679
O 0.185 0.900 0.590
O 0.737 0.010 0.897
O 0.233 0.512 0.672
O 0.772 0.687 0.310
O 0.746 0.214 0.100
O 0.926 0.190 0.421
O 0.987 0.493 0.145
O 0.129 0.269 0.917
O 0.289 0.153 0.353
O 0.731 0.020 0.649
O 0.086 0.828 0.341
O 0.283 0.648 0.169
Sr has 8 or 9 O at 2.42–2.95 Å; Sn has 6 O at 2.00–2.21 Å; Mo has 4 to 6 O at 1.71–2.18 Å, not counting any longer bonds.

The relaxation of S3 on the coarser k-mesh, printed by the script:
step   energy/eV  volume/Å³  force/(eV/Å)  pressure/GPa  cycles
   1  -548.73168     504.49        0.3095         1.465       9
   2  -548.77134    507.634        0.0624         -0.11      13
   3  -548.77216     507.73        0.0102         0.039      17

VASP's OSZICAR for S3, on the final 3×4×3 k-mesh:
       N       E                     dE             d eps       ncg     rms          rms(c)
DAV:   1    -0.549348215885E+03   -0.54935E+03   -0.78403E+00 14632   0.222E+01    0.145E+01
DAV:   2    -0.548889532545E+03    0.45868E+00   -0.19946E+00 14400   0.144E+01    0.972E+00
DAV:   3    -0.548804346138E+03    0.85186E-01   -0.42098E-01 15232   0.660E+00    0.560E+00
DAV:   4    -0.548781884414E+03    0.22462E-01   -0.93898E-02 14896   0.321E+00    0.117E+00
DAV:   5    -0.548781598227E+03    0.28619E-03   -0.19154E-02 15536   0.962E-01    0.348E-01
DAV:   6    -0.548781828195E+03   -0.22997E-03   -0.29527E-03 15048   0.303E-01    0.301E-01
DAV:   7    -0.548781878902E+03   -0.50707E-04   -0.48813E-04 15128   0.172E-01    0.114E-01
DAV:   8    -0.548781856824E+03    0.22077E-04   -0.58706E-05  8888   0.869E-02    0.424E-02
DAV:   9    -0.548781853779E+03    0.30450E-05   -0.11515E-05  6640   0.595E-02
   1 F= -.54878185E+03 E0= -.54878185E+03  d E =-.324517E-20

S4, as DFT relaxed it:
P1; a 7.373, b 7.452, c 9.827, α 84.3, β 77.1, γ 79.6
Sr 0.683 0.500 0.202
Sr 0.884 0.874 0.850
Sr 0.027 0.994 0.180
Sn 0.386 0.434 0.773
Sn 0.299 0.287 0.501
Mo 0.284 0.793 0.493
Mo 0.779 0.756 0.511
Mo 0.874 0.423 0.804
Mo 0.216 0.434 0.133
Mo 0.807 0.249 0.521
Mo 0.360 0.934 0.797
Mo 0.557 0.986 0.223
O 0.662 0.182 0.183
O 0.301 0.403 0.297
O 0.594 0.303 0.449
O 0.017 0.342 0.127
O 0.812 0.554 0.425
O 0.883 0.679 0.663
O 0.160 0.001 0.924
O 0.535 0.803 0.595
O 0.726 0.567 0.927
O 0.396 0.368 0.981
O 0.313 0.548 0.574
O 0.470 0.744 0.335
O 0.668 0.402 0.695
O 0.099 0.468 0.831
O 0.144 0.667 0.114
O 0.759 0.922 0.364
O 0.086 0.796 0.423
O 0.360 0.039 0.148
O 0.364 0.041 0.418
O 0.363 0.193 0.692
O 0.855 0.209 0.882
O 0.017 0.324 0.599
O 0.547 0.969 0.863
O 0.730 0.831 0.114
O 0.793 0.036 0.609
O 0.984 0.196 0.376
O 0.185 0.913 0.653
O 0.364 0.690 0.831
Sr has 7 to 9 O at 2.43–2.90 Å; Sn has 6 O at 2.02–2.18 Å; Mo has 4 or 5 O at 1.71–2.18 Å, not counting any longer bonds.

The relaxation of S4 on the coarser k-mesh, printed by the script:
step   energy/eV  volume/Å³  force/(eV/Å)  pressure/GPa  cycles
   1  -548.64245    514.306        0.2551         1.395       9
   2  -548.67047    516.506        0.0837        -0.186      13
   3  -548.67066    517.349         0.053        -0.178      12
   4  -548.67334    516.729        0.0219         0.064      24

VASP's OSZICAR for S4, on the final 4×3×3 k-mesh:
       N       E                     dE             d eps       ncg     rms          rms(c)
DAV:   1    -0.549157606644E+03   -0.54916E+03   -0.71315E+00 13776   0.213E+01    0.135E+01
DAV:   2    -0.548760995934E+03    0.39661E+00   -0.19861E+00 14864   0.140E+01    0.107E+01
DAV:   3    -0.548682020540E+03    0.78975E-01   -0.36115E-01 15328   0.552E+00    0.676E+00
DAV:   4    -0.548680711049E+03    0.13095E-02   -0.92427E-02 14744   0.317E+00    0.295E+00
DAV:   5    -0.548677162677E+03    0.35484E-02   -0.18423E-02 15760   0.136E+00    0.367E-01
DAV:   6    -0.548677328844E+03   -0.16617E-03   -0.31572E-03 15208   0.334E-01    0.408E-01
DAV:   7    -0.548677355751E+03   -0.26907E-04   -0.54619E-04 15288   0.178E-01    0.672E-02
DAV:   8    -0.548677340244E+03    0.15507E-04   -0.46009E-05  8272   0.734E-02    0.234E-02
DAV:   9    -0.548677337416E+03    0.28282E-05   -0.93138E-06  6688   0.537E-02
   1 F= -.54867734E+03 E0= -.54867734E+03  d E =-.217935E-51

S5, as DFT relaxed it:
P1; a 7.410, b 7.471, c 9.782, α 83.5, β 72.1, γ 81.7
Sr 0.840 0.573 0.856
Sr 0.360 0.098 0.875
Sr 0.429 0.397 0.173
Sn 0.674 0.683 0.483
Sn 0.942 0.876 0.207
Mo 0.209 0.177 0.488
Mo 0.696 0.181 0.513
Mo 0.397 0.564 0.793
Mo 0.446 0.857 0.193
Mo 0.947 0.371 0.198
Mo 0.156 0.681 0.515
Mo 0.915 0.030 0.814
O 0.015 0.601 0.168
O 0.336 0.651 0.331
O 0.957 0.756 0.416
O 0.220 0.907 0.147
O 0.904 0.139 0.575
O 0.536 0.288 0.659
O 0.957 0.939 0.985
O 0.753 0.425 0.401
O 0.490 0.425 0.920
O 0.570 0.716 0.059
O 0.092 0.466 0.576
O 0.124 0.302 0.348
O 0.667 0.601 0.681
O 0.189 0.461 0.816
O 0.781 0.395 0.103
O 0.852 0.123 0.297
O 0.438 0.249 0.429
O 0.522 0.070 0.133
O 0.264 0.958 0.417
O 0.033 0.803 0.674
O 0.322 0.775 0.860
O 0.389 0.650 0.575
O 0.704 0.945 0.824
O 0.152 0.262 0.084
O 0.619 0.961 0.542
O 0.667 0.806 0.288
O 0.172 0.103 0.685
O 0.838 0.251 0.845
Sr has 8 O at 2.37–2.90 Å; Sn has 6 O at 1.95–2.17 Å; Mo has 4 or 5 O at 1.69–2.17 Å, not counting any longer bonds.

The relaxation of S5 on the coarser k-mesh, printed by the script:
step   energy/eV  volume/Å³  force/(eV/Å)  pressure/GPa  cycles
   1  -548.62902    505.354        0.3035         1.435       9
   2  -548.67168    508.209        0.0544        -0.105      13
   3  -548.67252    508.477        0.0181         0.073      13

VASP's OSZICAR for S5, on the final 4×3×3 k-mesh:
       N       E                     dE             d eps       ncg     rms          rms(c)
DAV:   1    -0.549146039511E+03   -0.54915E+03   -0.74329E+00 14096   0.209E+01    0.141E+01
DAV:   2    -0.548769042984E+03    0.37700E+00   -0.19136E+00 14816   0.132E+01    0.107E+01
DAV:   3    -0.548692346111E+03    0.76697E-01   -0.34690E-01 14608   0.575E+00    0.636E+00
DAV:   4    -0.548683421625E+03    0.89245E-02   -0.10381E-01 15240   0.310E+00    0.217E+00
DAV:   5    -0.548682183420E+03    0.12382E-02   -0.16261E-02 15048   0.105E+00    0.357E-01
DAV:   6    -0.548682259302E+03   -0.75883E-04   -0.27387E-03 15336   0.295E-01    0.413E-01
DAV:   7    -0.548682310727E+03   -0.51425E-04   -0.49652E-04 14664   0.152E-01    0.597E-02
DAV:   8    -0.548682295708E+03    0.15019E-04   -0.48501E-05  8456   0.734E-02    0.358E-02
DAV:   9    -0.548682291016E+03    0.46921E-05   -0.10381E-05  6696   0.470E-02
   1 F= -.54868229E+03 E0= -.54868229E+03  d E =-.371744E-48

S6, as DFT relaxed it:
P1; a 7.362, b 7.394, c 9.851, α 72.9, β 84.1, γ 81.9
Sr 0.072 0.148 0.175
Sr 0.274 0.622 0.896
Sr 0.815 0.345 0.818
Sn 0.528 0.653 0.233
Sn 0.656 0.718 0.513
Mo 0.153 0.707 0.530
Mo 0.186 0.217 0.500
Mo 0.540 0.166 0.202
Mo 0.700 0.805 0.857
Mo 0.301 0.204 0.794
Mo 0.702 0.203 0.497
Mo 0.027 0.678 0.210
O 0.482 0.306 0.830
O 0.912 0.665 0.583
O 0.691 0.407 0.564
O 0.585 0.697 0.726
O 0.402 0.208 0.583
O 0.636 0.008 0.406
O 0.987 0.883 0.074
O 0.134 0.464 0.421
O 0.378 0.326 0.099
O 0.602 0.653 0.023
O 0.420 0.687 0.432
O 0.919 0.682 0.852
O 0.579 0.358 0.316
O 0.494 0.949 0.171
O 0.373 0.958 0.855
O 0.074 0.191 0.683
O 0.183 0.898 0.594
O 0.733 0.005 0.901
O 0.234 0.508 0.673
O 0.771 0.679 0.313
O 0.747 0.213 0.102
O 0.935 0.191 0.425
O 0.986 0.493 0.144
O 0.129 0.266 0.919
O 0.292 0.134 0.355
O 0.729 0.015 0.653
O 0.081 0.824 0.344
O 0.280 0.650 0.169
Sr has 8 to 10 O at 2.43–3.08 Å; Sn has 6 O at 2.00–2.19 Å; Mo has 5 O at 1.71–2.16 Å, not counting any longer bonds.

The relaxation of S6 on the coarser k-mesh, printed by the script:
step   energy/eV  volume/Å³  force/(eV/Å)  pressure/GPa  cycles
   1  -548.59506    502.973        0.2737         1.471       9
   2  -548.62986    506.177        0.0481        -0.112      13
   3  -548.63039    506.272        0.0066         0.031      17

VASP's OSZICAR for S6, on the final 3×4×3 k-mesh:
       N       E                     dE             d eps       ncg     rms          rms(c)
DAV:   1    -0.549223865441E+03   -0.54922E+03   -0.78463E+00 14656   0.220E+01    0.145E+01
DAV:   2    -0.548752362059E+03    0.47150E+00   -0.20650E+00 15008   0.146E+01    0.966E+00
DAV:   3    -0.548657978959E+03    0.94383E-01   -0.40533E-01 14688   0.641E+00    0.558E+00
DAV:   4    -0.548635510669E+03    0.22468E-01   -0.97019E-02 15144   0.326E+00    0.108E+00
DAV:   5    -0.548635629881E+03   -0.11921E-03   -0.18508E-02 15240   0.918E-01    0.330E-01
DAV:   6    -0.548635818108E+03   -0.18823E-03   -0.27073E-03 14960   0.309E-01    0.291E-01
DAV:   7    -0.548635867157E+03   -0.49048E-04   -0.49761E-04 15184   0.163E-01    0.934E-02
DAV:   8    -0.548635846040E+03    0.21116E-04   -0.60648E-05  9528   0.845E-02    0.432E-02
DAV:   9    -0.548635842381E+03    0.36596E-05   -0.10389E-05  6736   0.545E-02
   1 F= -.54863584E+03 E0= -.54863584E+03  d E =-.178953E-36

S7, as DFT relaxed it:
P1; a 7.373, b 7.479, c 9.835, α 71.6, β 83.2, γ 81.9
Sr 0.073 0.165 0.176
Sr 0.273 0.630 0.886
Sr 0.820 0.133 0.869
Sn 0.533 0.666 0.223
Sn 0.656 0.723 0.503
Mo 0.152 0.720 0.528
Mo 0.171 0.234 0.496
Mo 0.537 0.176 0.204
Mo 0.751 0.690 0.833
Mo 0.304 0.204 0.792
Mo 0.691 0.209 0.503
Mo 0.034 0.692 0.204
O 0.501 0.283 0.825
O 0.899 0.709 0.589
O 0.693 0.418 0.552
O 0.564 0.711 0.709
O 0.393 0.228 0.573
O 0.628 0.019 0.412
O 0.984 0.901 0.069
O 0.114 0.482 0.419
O 0.395 0.345 0.087
O 0.623 0.701 0.003
O 0.419 0.693 0.425
O 0.948 0.799 0.833
O 0.583 0.373 0.307
O 0.487 0.964 0.170
O 0.337 0.960 0.855
O 0.070 0.195 0.680
O 0.197 0.903 0.587
O 0.830 0.459 0.867
O 0.228 0.518 0.671
O 0.772 0.697 0.304
O 0.755 0.197 0.116
O 0.932 0.187 0.432
O 0.990 0.511 0.140
O 0.142 0.266 0.921
O 0.289 0.161 0.348
O 0.704 0.037 0.671
O 0.081 0.834 0.339
O 0.284 0.666 0.159
Sr has 7 or 8 O at 2.39–2.93 Å; Sn has 6 O at 2.01–2.16 Å; Mo has 4 to 6 O at 1.69–2.17 Å, not counting any longer bonds.

The relaxation of S7 on the coarser k-mesh, printed by the script:
step   energy/eV  volume/Å³  force/(eV/Å)  pressure/GPa  cycles
   1  -548.61611    504.653        0.2993         1.445       9
   2  -548.65962    507.728        0.0779        -0.095      12
   3  -548.66057    507.871        0.0178         0.034      17

VASP's OSZICAR for S7, on the final 3×4×3 k-mesh:
       N       E                     dE             d eps       ncg     rms          rms(c)
DAV:   1    -0.549129754517E+03   -0.54913E+03   -0.73074E+00 13832   0.205E+01    0.136E+01
DAV:   2    -0.548754211342E+03    0.37554E+00   -0.19705E+00 15024   0.135E+01    0.108E+01
DAV:   3    -0.548671439613E+03    0.82772E-01   -0.33571E-01 14832   0.543E+00    0.671E+00
DAV:   4    -0.548669935116E+03    0.15045E-02   -0.10058E-01 14960   0.300E+00    0.281E+00
DAV:   5    -0.548667977626E+03    0.19575E-02   -0.16428E-02 15456   0.120E+00    0.369E-01
DAV:   6    -0.548668085601E+03   -0.10798E-03   -0.25245E-03 15432   0.278E-01    0.404E-01
DAV:   7    -0.548668114202E+03   -0.28601E-04   -0.41837E-04 14944   0.154E-01    0.611E-02
DAV:   8    -0.548668102938E+03    0.11263E-04   -0.39097E-05  7760   0.669E-02
   1 F= -.54866810E+03 E0= -.54866810E+03  d E =-.137550E-43

S8, as DFT relaxed it:
P1; a 7.348, b 7.349, c 10.132, α 99.7, β 100.8, γ 100.4
Sr 0.684 0.321 0.113
Sr 0.156 0.696 0.165
Sr 0.128 0.032 0.869
Sn 0.445 0.635 0.497
Sn 0.442 0.134 0.498
Mo 0.943 0.622 0.495
Mo 0.705 0.876 0.268
Mo 0.181 0.186 0.212
Mo 0.204 0.573 0.790
Mo 0.684 0.539 0.784
Mo 0.953 0.139 0.534
Mo 0.650 0.041 0.794
O 0.597 0.975 0.141
O 0.348 0.268 0.121
O 0.787 0.452 0.366
O 0.943 0.075 0.335
O 0.360 0.354 0.413
O 0.162 0.652 0.433
O 0.697 0.590 0.596
O 0.004 0.395 0.586
O 0.393 0.574 0.691
O 0.080 0.734 0.688
O 0.188 0.357 0.837
O 0.925 0.550 0.850
O 0.283 0.738 0.944
O 0.043 0.362 0.202
O 0.046 0.986 0.086
O 0.807 0.704 0.184
O 0.285 0.006 0.311
O 0.504 0.723 0.319
O 0.867 0.830 0.462
O 0.683 0.101 0.434
O 0.193 0.109 0.574
O 0.494 0.914 0.599
O 0.874 0.071 0.677
O 0.598 0.275 0.693
O 0.713 0.823 0.827
O 0.466 0.070 0.873
O 0.834 0.201 0.916
O 0.588 0.513 0.925
Sr has 7 or 8 O at 2.42–2.84 Å; Sn has 6 O at 1.99–2.17 Å; Mo has 4 to 6 O at 1.71–2.20 Å, not counting any longer bonds.

The relaxation of S8 on the coarser k-mesh, printed by the script:
step   energy/eV  volume/Å³  force/(eV/Å)  pressure/GPa  cycles
   1  -548.48064    514.794        0.3448         1.494       9
   2   -548.4566    525.139        0.3843        -0.012      12
   3  -548.52862    516.966        0.1406        -0.219      12
   4  -548.52703    517.306         0.096        -0.191      12
   5  -548.53365    516.937        0.0393         0.107      15

VASP's OSZICAR for S8, on the final 4×4×3 k-mesh:
       N       E                     dE             d eps       ncg     rms          rms(c)
DAV:   1    -0.549202841926E+03   -0.54920E+03   -0.80069E+00 20272   0.226E+01    0.148E+01
DAV:   2    -0.548676568197E+03    0.52627E+00   -0.21041E+00 19280   0.157E+01    0.952E+00
DAV:   3    -0.548575173117E+03    0.10140E+00   -0.44711E-01 20776   0.716E+00    0.541E+00
DAV:   4    -0.548547385676E+03    0.27787E-01   -0.11296E-01 20712   0.346E+00    0.698E-01
DAV:   5    -0.548548694457E+03   -0.13088E-02   -0.23185E-02 20232   0.897E-01    0.349E-01
DAV:   6    -0.548548867518E+03   -0.17306E-03   -0.31728E-03 21024   0.329E-01    0.281E-01
DAV:   7    -0.548548921207E+03   -0.53689E-04   -0.49236E-04 20256   0.139E-01    0.110E-01
DAV:   8    -0.548548898639E+03    0.22568E-04   -0.69181E-05 13408   0.860E-02    0.344E-02
DAV:   9    -0.548548896714E+03    0.19253E-05   -0.12855E-05  9272   0.508E-02
   1 F= -.54854890E+03 E0= -.54854890E+03  d E =-.288189E-44

S9, as DFT relaxed it:
P1; a 7.350, b 7.409, c 9.860, α 92.5, β 96.2, γ 97.7
Sr 0.065 0.860 0.218
Sr 0.509 0.568 0.116
Sr 0.685 0.061 0.883
Sn 0.926 0.633 0.514
Sn 0.927 0.122 0.515
Mo 0.439 0.672 0.507
Mo 0.990 0.375 0.220
Mo 0.544 0.019 0.231
Mo 0.154 0.478 0.782
Mo 0.647 0.508 0.792
Mo 0.427 0.169 0.519
Mo 0.113 0.964 0.802
O 0.885 0.287 0.063
O 0.537 0.230 0.162
O 0.029 0.190 0.327
O 0.348 0.015 0.359
O 0.402 0.376 0.449
O 0.195 0.651 0.452
O 0.680 0.595 0.599
O 0.994 0.393 0.584
O 0.368 0.529 0.694
O 0.073 0.731 0.704
O 0.159 0.254 0.831
O 0.883 0.471 0.820
O 0.547 0.365 0.908
O 0.369 0.870 0.128
O 0.735 0.928 0.170
O 0.194 0.506 0.189
O 0.534 0.714 0.355
O 0.851 0.529 0.299
O 0.919 0.868 0.434
O 0.667 0.127 0.424
O 0.210 0.104 0.592
O 0.483 0.883 0.597
O 0.895 0.030 0.701
O 0.590 0.242 0.668
O 0.645 0.716 0.883
O 0.349 0.984 0.843
O 0.230 0.601 0.932
O 0.018 0.931 0.954
Sr has 7 or 9 O at 2.44–2.98 Å; Sn has 6 O at 1.94–2.21 Å; Mo has 4 to 6 O at 1.70–2.20 Å, not counting any longer bonds.

The relaxation of S9 on the coarser k-mesh, printed by the script:
step   energy/eV  volume/Å³  force/(eV/Å)  pressure/GPa  cycles
   1  -548.37758    524.995        0.3087         1.313      10
   2  -548.41636    527.637        0.0546        -0.107      15
   3  -548.41686    527.963        0.0177        -0.035      14

VASP's OSZICAR for S9, on the final 3×3×3 k-mesh:
       N       E                     dE             d eps       ncg     rms          rms(c)
DAV:   1    -0.548973728862E+03   -0.54897E+03   -0.79570E+00 10768   0.220E+01    0.140E+01
DAV:   2    -0.548516983142E+03    0.45675E+00   -0.19432E+00 10640   0.146E+01    0.920E+00
DAV:   3    -0.548444701533E+03    0.72282E-01   -0.39995E-01 11312   0.633E+00    0.518E+00
DAV:   4    -0.548422720317E+03    0.21981E-01   -0.88899E-02 11032   0.325E+00    0.892E-01
DAV:   5    -0.548422755674E+03   -0.35357E-04   -0.19732E-02 10992   0.933E-01    0.331E-01
DAV:   6    -0.548422922037E+03   -0.16636E-03   -0.33231E-03 11072   0.332E-01    0.295E-01
DAV:   7    -0.548422961885E+03   -0.39849E-04   -0.52079E-04 10912   0.160E-01    0.102E-01
DAV:   8    -0.548422944082E+03    0.17804E-04   -0.67773E-05  7120   0.792E-02    0.462E-02
DAV:   9    -0.548422940803E+03    0.32791E-05   -0.16437E-05  5160   0.541E-02
   1 F= -.54842294E+03 E0= -.54842294E+03  d E =-.239521E-15

S10, as DFT relaxed it:
P1; a 7.383, b 7.454, c 9.672, α 94.0, β 99.1, γ 99.8
Sr 0.269 0.031 0.161
Sr 0.964 0.156 0.833
Sr 0.886 0.530 0.125
Sn 0.764 0.779 0.489
Sn 0.501 0.665 0.776
Mo 0.727 0.285 0.491
Mo 0.497 0.171 0.804
Mo 0.427 0.585 0.151
Mo 0.232 0.306 0.510
Mo 0.273 0.820 0.510
Mo 0.008 0.698 0.803
Mo 0.829 0.070 0.212
O 0.954 0.204 0.097
O 0.381 0.883 0.372
O 0.245 0.522 0.446
O 0.375 0.353 0.149
O 0.491 0.278 0.426
O 0.694 0.178 0.649
O 0.103 0.866 0.940
O 0.803 0.524 0.561
O 0.680 0.311 0.917
O 0.494 0.628 0.985
O 0.530 0.751 0.582
O 0.632 0.652 0.292
O 0.426 0.389 0.692
O 0.560 0.950 0.831
O 0.916 0.868 0.184
O 0.820 0.317 0.319
O 0.775 0.026 0.413
O 0.221 0.667 0.158
O 0.033 0.768 0.433
O 0.236 0.708 0.700
O 0.309 0.170 0.890
O 0.308 0.050 0.605
O 0.063 0.494 0.867
O 0.596 0.014 0.133
O 0.039 0.287 0.596
O 0.133 0.154 0.359
O 0.930 0.868 0.674
O 0.768 0.648 0.840
Sr has 6 or 8 O at 2.41–2.88 Å; Sn has 6 O at 2.00–2.15 Å; Mo has 4 or 5 O at 1.70–2.13 Å, not counting any longer bonds.

The relaxation of S10 on the coarser k-mesh, printed by the script:
step   energy/eV  volume/Å³  force/(eV/Å)  pressure/GPa  cycles
   1  -548.56958    512.482        0.2804         1.353       9
   2   -548.6022    514.921        0.0516        -0.133      13
   3  -548.60294    515.305        0.0297         0.028      13

VASP's OSZICAR for S10, on the final 3×3×3 k-mesh:
       N       E                     dE             d eps       ncg     rms          rms(c)
DAV:   1    -0.549075110587E+03   -0.54908E+03   -0.77028E+00 10552   0.215E+01    0.145E+01
DAV:   2    -0.548688403317E+03    0.38671E+00   -0.18057E+00 10784   0.137E+01    0.995E+00
DAV:   3    -0.548633456539E+03    0.54947E-01   -0.37163E-01 11192   0.613E+00    0.549E+00
DAV:   4    -0.548607211294E+03    0.26245E-01   -0.83727E-02 11120   0.302E+00    0.120E+00
DAV:   5    -0.548607836380E+03   -0.62509E-03   -0.19306E-02 11336   0.925E-01    0.375E-01
DAV:   6    -0.548607887881E+03   -0.51501E-04   -0.22919E-03 11232   0.297E-01    0.327E-01
DAV:   7    -0.548607941019E+03   -0.53138E-04   -0.55266E-04 10736   0.162E-01    0.101E-01
DAV:   8    -0.548607918740E+03    0.22279E-04   -0.55302E-05  6432   0.862E-02    0.453E-02
DAV:   9    -0.548607915423E+03    0.33173E-05   -0.11677E-05  4880   0.601E-02
   1 F= -.54860792E+03 E0= -.54860792E+03  d E =-.424638E-28

S12, as DFT relaxed it:
P1; a 7.292, b 7.392, c 10.829, α 109.8, β 101.1, γ 96.9
Sr 0.361 0.387 0.144
Sr 0.218 0.996 0.415
Sr 0.881 0.982 0.084
Sn 0.802 0.662 0.524
Sn 0.053 0.628 0.778
Mo 0.794 0.139 0.492
Mo 0.552 0.104 0.768
Mo 0.552 0.615 0.798
Mo 0.373 0.916 0.111
Mo 0.291 0.592 0.507
Mo 0.081 0.155 0.798
Mo 0.847 0.506 0.191
O 0.019 0.361 0.189
O 0.383 0.616 0.377
O 0.221 0.347 0.464
O 0.419 0.751 0.190
O 0.563 0.181 0.460
O 0.768 0.180 0.729
O 0.175 0.832 0.961
O 0.893 0.444 0.589
O 0.327 0.140 0.855
O 0.508 0.709 0.959
O 0.572 0.626 0.611
O 0.710 0.498 0.317
O 0.484 0.359 0.748
O 0.628 0.954 0.853
O 0.568 0.088 0.120
O 0.874 0.107 0.348
O 0.728 0.885 0.475
O 0.957 0.741 0.205
O 0.069 0.684 0.469
O 0.299 0.654 0.711
O 0.004 0.143 0.939
O 0.413 0.940 0.613
O 0.119 0.424 0.856
O 0.675 0.400 0.037
O 0.044 0.135 0.615
O 0.246 0.078 0.210
O 0.976 0.847 0.709
O 0.807 0.647 0.849
Sr has 7 to 10 O at 2.46–2.95 Å; Sn has 6 O at 1.99–2.15 Å; Mo has 4 or 5 O at 1.70–2.12 Å, not counting any longer bonds.

The relaxation of S12 on the coarser k-mesh, printed by the script:
step   energy/eV  volume/Å³  force/(eV/Å)  pressure/GPa  cycles
   1   -548.4667    528.517         0.363          1.24      10
   2  -548.43985    519.484         0.377          2.24      12
   3   -548.5064    528.236         0.107        -0.202      12
   4  -548.50865    528.407        0.0461        -0.098      12
   5  -548.51023     528.07        0.0219         0.025      16

VASP's OSZICAR for S12, on the final 4×4×3 k-mesh:
       N       E                     dE             d eps       ncg     rms          rms(c)
DAV:   1    -0.549001917033E+03   -0.54900E+03   -0.79097E+00 20224   0.212E+01    0.140E+01
DAV:   2    -0.548596466900E+03    0.40545E+00   -0.17593E+00 19944   0.132E+01    0.885E+00
DAV:   3    -0.548542560933E+03    0.53906E-01   -0.36260E-01 20712   0.601E+00    0.472E+00
DAV:   4    -0.548514902706E+03    0.27658E-01   -0.79710E-02 20688   0.291E+00    0.619E-01
DAV:   5    -0.548515897315E+03   -0.99461E-03   -0.18151E-02 20280   0.779E-01    0.353E-01
DAV:   6    -0.548516055415E+03   -0.15810E-03   -0.26041E-03 20856   0.309E-01    0.297E-01
DAV:   7    -0.548516112082E+03   -0.56667E-04   -0.39829E-04 19760   0.136E-01    0.838E-02
DAV:   8    -0.548516091704E+03    0.20378E-04   -0.54281E-05 11768   0.809E-02    0.425E-02
DAV:   9    -0.548516088470E+03    0.32347E-05   -0.16287E-05  9696   0.518E-02
   1 F= -.54851609E+03 E0= -.54851609E+03  d E =-.192799E-42
